# A search under pressure: HfMo3F22

DFT here is VASP in r²SCAN+rVV10.

P2 at 15 GPa, as DFT relaxed it:
P1; a 4.324, b 4.989, c 12.325, α 97.8, β 97.7, γ 106.6
Hf 0.311 0.287 0.110
Mo 0.654 0.788 0.902
Mo 0.541 0.950 0.632
Mo 0.409 0.102 0.366
F 0.381 0.480 0.805
F 0.565 0.631 0.198
F 0.251 0.835 0.471
F 0.445 0.993 0.995
F 0.705 0.221 0.538
F 0.447 0.516 0.988
F 0.232 0.131 0.637
F 0.793 0.788 0.739
F 0.126 0.783 0.280
F 0.141 0.258 0.264
F 0.952 0.601 0.896
F 0.811 0.264 0.726
F 0.911 0.398 0.092
F 0.718 0.925 0.375
F 0.409 0.967 0.809
F 0.224 0.305 0.456
F 0.541 0.086 0.208
F 0.729 0.741 0.548
F 0.976 0.124 0.908
F 0.218 0.630 0.634
F 0.922 0.889 0.059
F 0.728 0.431 0.371
Hf has 7 F at 1.85–2.16 Å; Mo has 7 F at 1.80–2.11 Å.

VASP's OSZICAR for P2 at 15 GPa, and the stress from its OUTCAR, to which the script adds a correction for the finite basis (the Pulay stress):
       N       E                     dE             d eps       ncg     rms          rms(c)
DAV:   1    -0.262506795613E+03   -0.26251E+03   -0.48995E+00 11777   0.181E+01    0.303E+01
DAV:   2    -0.262141737462E+03    0.36506E+00   -0.85541E-01 14256   0.113E+01    0.231E+01
DAV:   3    -0.262508919774E+03   -0.36718E+00   -0.88271E-01 13197   0.125E+01    0.526E+00
DAV:   4    -0.262077251326E+03    0.43167E+00   -0.35781E-01 13488   0.885E+00    0.238E+00
DAV:   5    -0.262088810061E+03   -0.11559E-01   -0.93450E-02 12784   0.174E+00    0.110E+00
DAV:   6    -0.262088849966E+03   -0.39905E-04   -0.21944E-03 13768   0.405E-01    0.100E+00
DAV:   7    -0.262088867933E+03   -0.17967E-04   -0.89951E-05 12056   0.616E-02    0.112E+00
DAV:   8    -0.262088426540E+03    0.44139E-03   -0.87529E-04 13600   0.475E-01    0.247E-01
DAV:   9    -0.262088472231E+03   -0.45691E-04   -0.31680E-04 12728   0.123E-01    0.205E-01
DAV:  10    -0.262088476476E+03   -0.42448E-05   -0.83898E-06  5368   0.313E-02
   1 F= -.26208848E+03 E0= -.26208848E+03  d E =-.198496E-23
  in kB     144.55544   144.49214   145.22137    -0.07650     0.16941    -0.19394
  external pressure =      144.76 kB  Pullay stress =        0.00 kB

S1655 at 15 GPa, as DFT relaxed it:
P1; a 4.324, b 4.702, c 14.101, α 89.7, β 85.9, γ 65.5
Hf 0.106 0.189 0.400
Mo 0.382 0.320 0.911
Mo 0.825 0.576 0.647
Mo 0.726 0.689 0.182
F 0.788 0.253 0.710
F 0.348 0.928 0.497
F 0.636 0.215 0.390
F 0.338 0.004 0.974
F 0.771 0.395 0.535
F 0.455 0.478 0.020
F 0.909 0.718 0.756
F 0.836 0.087 0.889
F 0.914 0.889 0.250
F 0.321 0.948 0.148
F 0.429 0.632 0.843
F 0.372 0.803 0.669
F 0.974 0.390 0.095
F 0.042 0.616 0.418
F 0.839 0.908 0.086
F 0.277 0.342 0.619
F 0.931 0.567 0.931
F 0.016 0.360 0.264
F 0.309 0.172 0.800
F 0.853 0.885 0.578
F 0.500 0.428 0.196
F 0.444 0.823 0.312
Hf has 6 F at 1.89–2.27 Å; Mo has 6 or 7 F at 1.77–2.08 Å.

VASP's OSZICAR for S1655 at 15 GPa, and the stress from its OUTCAR, to which the script adds a correction for the finite basis (the Pulay stress):
       N       E                     dE             d eps       ncg     rms          rms(c)
DAV:   1    -0.262368041588E+03   -0.26237E+03   -0.55210E+00 13970   0.207E+01    0.280E+01
DAV:   2    -0.262303215400E+03    0.64826E-01   -0.34259E-01 17176   0.654E+00    0.235E+01
DAV:   3    -0.262514126045E+03   -0.21091E+00   -0.50914E-01 16914   0.916E+00    0.165E+01
DAV:   4    -0.262288514493E+03    0.22561E+00   -0.27536E-01 16392   0.743E+00    0.235E+00
DAV:   5    -0.262294452599E+03   -0.59381E-02   -0.56020E-02 16144   0.131E+00    0.150E+00
DAV:   6    -0.262294397844E+03    0.54755E-04   -0.15714E-03 16792   0.349E-01    0.108E+00
DAV:   7    -0.262294188608E+03    0.20924E-03   -0.55678E-04 18392   0.469E-01    0.389E-01
DAV:   8    -0.262294209453E+03   -0.20844E-04   -0.40904E-04 16144   0.126E-01    0.137E-01
DAV:   9    -0.262294202057E+03    0.73955E-05   -0.32129E-05 10656   0.463E-02
   1 F= -.26229420E+03 E0= -.26229420E+03  d E =-.172789E-18
  in kB     144.11762   144.38328   144.76475    -0.09646    -0.08034    -0.15305
  external pressure =      144.42 kB  Pullay stress =        0.00 kB

S2636 at 15 GPa, as DFT relaxed it:
P1; a 4.395, b 4.404, c 13.518, α 94.7, β 91.9, γ 101.5
Hf 0.452 0.553 0.091
Mo 0.660 0.626 0.624
Mo 0.878 0.710 0.876
Mo 0.966 0.204 0.349
F 0.415 0.682 0.518
F 0.199 0.625 0.970
F 0.936 0.904 0.743
F 0.096 0.039 0.236
F 0.418 0.843 0.691
F 0.397 0.106 0.089
F 0.741 0.845 0.385
F 0.550 0.889 0.860
F 0.602 0.430 0.762
F 0.643 0.305 0.281
F 0.840 0.388 0.465
F 0.193 0.586 0.334
F 0.295 0.123 0.419
F 0.112 0.483 0.808
F 0.653 0.380 0.938
F 0.123 0.085 0.905
F 0.983 0.428 0.638
F 0.445 0.237 0.593
F 0.936 0.908 0.566
F 0.996 0.487 0.126
F 0.561 0.768 0.215
F 0.784 0.862 0.019
Hf has 5 F at 1.85–2.11 Å; Mo has 6 to 8 F at 1.79–2.13 Å.

VASP's OSZICAR for S2636 at 15 GPa, and the stress from its OUTCAR, to which the script adds a correction for the finite basis (the Pulay stress):
       N       E                     dE             d eps       ncg     rms          rms(c)
DAV:   1    -0.261762268282E+03   -0.26176E+03   -0.57932E+00 13640   0.213E+01    0.280E+01
DAV:   2    -0.261705742020E+03    0.56526E-01   -0.24763E-01 17208   0.602E+00    0.233E+01
DAV:   3    -0.261869691685E+03   -0.16395E+00   -0.53283E-01 17030   0.755E+00    0.186E+01
DAV:   4    -0.261699060584E+03    0.17063E+00   -0.27260E-01 16528   0.660E+00    0.173E+00
DAV:   5    -0.261701436438E+03   -0.23759E-02   -0.48853E-02 16056   0.136E+00    0.169E+00
DAV:   6    -0.261701465607E+03   -0.29168E-04   -0.14616E-03 16520   0.300E-01    0.114E+00
DAV:   7    -0.261701361704E+03    0.10390E-03   -0.44716E-04 16120   0.248E-01    0.105E-01
DAV:   8    -0.261701366666E+03   -0.49622E-05   -0.97080E-05 16096   0.819E-02    0.929E-02
DAV:   9    -0.261701365205E+03    0.14612E-05   -0.48692E-06  7000   0.372E-02
   1 F= -.26170137E+03 E0= -.26170137E+03  d E =-.458573E-37
  in kB     145.13326   144.92930   144.74898     0.36905    -0.45485    -0.04211
  external pressure =      144.94 kB  Pullay stress =        0.00 kB

MoF6 at 15 GPa, as DFT relaxed it:
P-1; a 4.414, b 4.888, c 6.748, α 71.3, β 84.0, γ 72.3
Mo 2i 0.500 0.749 0.749
F 2i 0.302 0.444 0.938
F 2i 0.825 0.420 0.749
F 2i 0.253 0.957 0.913
F 2i 0.794 0.936 0.754
F 2i 0.266 0.664 0.584
F 2i 0.291 0.159 0.557
Mo has 7 F at 1.80–2.14 Å.

VASP's OSZICAR for MoF6 at 15 GPa, and the stress from its OUTCAR, to which the script adds a correction for the finite basis (the Pulay stress):
       N       E                     dE             d eps       ncg     rms          rms(c)
DAV:   1    -0.122986839227E+03   -0.12299E+03   -0.27072E+00 12467   0.193E+01    0.189E+00
DAV:   2    -0.122930724530E+03    0.56115E-01   -0.21229E-01 15272   0.734E+00    0.114E+00
DAV:   3    -0.122922444666E+03    0.82799E-02   -0.25431E-02 15577   0.239E+00    0.465E-01
DAV:   4    -0.122922566676E+03   -0.12201E-03   -0.39022E-03 13808   0.657E-01    0.187E-01
DAV:   5    -0.122922695345E+03   -0.12867E-03   -0.41665E-04 14526   0.192E-01    0.390E-02
DAV:   6    -0.122922703492E+03   -0.81474E-05   -0.35722E-05 13344   0.819E-02    0.220E-02
DAV:   7    -0.122922704146E+03   -0.65404E-06   -0.39263E-06  6640   0.348E-02
   1 F= -.12292270E+03 E0= -.12292270E+03  d E =-.484698E-46
  in kB     142.83016   143.05280   143.53335     0.00514     0.01473    -0.06285
  external pressure =      143.14 kB  Pullay stress =        0.00 kB

HfF4 at 15 GPa, as DFT relaxed it:
P-421c; a 4.488, b 4.488, c 4.760, α 90.0, β 90.0, γ 90.0
Hf 2b 0.000 0.000 0.500
F 8e 0.158 0.742 0.164
Hf has 8 F at 2.03–2.10 Å.

VASP's OSZICAR for HfF4 at 15 GPa, and the stress from its OUTCAR, to which the script adds a correction for the finite basis (the Pulay stress):
       N       E                     dE             d eps       ncg     rms          rms(c)
DAV:   1    -0.158074521825E+03   -0.15807E+03   -0.28797E+00  2624   0.123E+01    0.500E+01
DAV:   2    -0.158008473129E+03    0.66049E-01   -0.13298E-01  3744   0.390E+00    0.331E+01
DAV:   3    -0.158005487089E+03    0.29860E-02   -0.57458E-02  3440   0.132E+00    0.297E+00
DAV:   4    -0.158001577215E+03    0.39099E-02   -0.11402E-02  3456   0.105E+00    0.453E-01
DAV:   5    -0.158001486905E+03    0.90309E-04   -0.10655E-03  3536   0.309E-01    0.293E-01
DAV:   6    -0.158001449381E+03    0.37524E-04   -0.11454E-04  3552   0.119E-01    0.993E-02
DAV:   7    -0.158001444443E+03    0.49378E-05   -0.46680E-06  2560   0.158E-02    0.576E-03
DAV:   8    -0.158001442743E+03    0.17000E-05   -0.57771E-07  2016   0.980E-03
   1 F= -.15800144E+03 E0= -.15800144E+03  d E =-.581257E-59
  in kB     145.14976   145.14976   145.47171     0.00000     0.00000     0.00000
  external pressure =      145.26 kB  Pullay stress =        0.00 kB
